# The filling of voids for S777: Na2Cu4TeCl8

Its self-consistent runs, the preliminary ones and those for corrections included. Energies and band edges depend on the cutoff and k-points, and different programs and functionals share no zero
| Program | Functional | Cutoff (eV) | Cell | Å³/atom | k-points | Energy (eV) | Pressure (GPa) | Largest force (eV/Å) |
| --- | --- | --- | --- | --- | --- | --- | --- | --- |
| VASP | r2scan+rvv10 (spin) | 600 | Na2Cu4Te1Cl8 | 21.652 | 14 | −135.24730 | 0.011 | 0.0039 |
| VASP | r2scan+rvv10 (spin) | 500 | Na2Cu4Te1Cl8Li1 | 21.341 | 10 | −141.67757 |  | 1.7791 |
| VASP | r2scan+rvv10 (spin) | 600 | Na2Cu4Te1Cl8Li1 | 21.020 | 14 | −142.01061 | 0.031 | 0.0293 |
| VASP | r2scan+rvv10 (spin) | 500 | Na2Cu4Te1Cl8Li1 | 21.719 | 10 | −141.81723 |  | 0.4917 |
| VASP | r2scan+rvv10 (spin) | 600 | Na2Cu4Te1Cl8Li1 | 21.897 | 14 | −141.89168 | 0.016 | 0.0252 |
| VASP | r2scan+rvv10 (spin) | 500 | Na2Cu4Te1Cl8Li1 | 21.020 | 10 | −142.04700 |  | 0.0289 |
| VASP | r2scan+rvv10 (spin) | 600 | Na2Cu4Te1Cl8Li1 | 20.948 | 36 | −142.06681 | −0.022 | 0.0122 |
| VASP | r2scan+rvv10 | 500 | Na2Cu4Te1Cl8Li1 | 20.948 | 28 | −142.02099 |  | 0.0523 |
| VASP | r2scan+rvv10 (spin) | 500 | Na2Cu4Te1Cl8Li1 | 20.948 | 28 | −142.03161 |  | 0.0208 |
| VASP | r2scan+rvv10 (spin) | 500 | Na2Cu4Te1Cl8Li1 | 20.948 | 28 | −142.03161 |  | 0.0214 |
| VASP | r2scan+rvv10 (spin) | 500 | Na2Cu4Te1Cl8Li1 | 20.948 | 28 | −142.03161 |  | 0.0212 |
| VASP | r2scan+rvv10 (spin) | 500 | Na4Cu8Te2Cl16Li2 | 20.948 | 16 | −284.04595 |  | 0.0703 |
| VASP | r2scan+rvv10 (spin) | 500 | Na2Cu4Te1Cl8Li1 | 20.948 | 28 | −142.03160 |  | 0.0208 |
| VASP | r2scan+rvv10 (spin) | 500 | Na2Cu4Te1Cl8Li1 | 20.948 | 28 | −142.03162 |  | 0.0211 |
| VASP | r2scan+rvv10 (spin) | 600 | Na2Cu4Te1Cl8Li1 | 20.948 | 74 | −142.04828 | 0.093 | 0.0157 |
| VASP | r2scan+rvv10 | 600 | Na2Cu4Te1Cl8Li1 | 20.948 | 74 | −142.03781 | 0.095 | 0.0569 |
| VASP | r2scan+rvv10 (spin) | 500 | Cl4Cu3 | 20.841 | 8 | −59.62369 |  | 0.0148 |
| VASP | r2scan+rvv10 | 600 | Cl4Cu3 | 20.210 | 12 | −59.58396 | −0.015 | 0.0041 |
| VASP | r2scan+rvv10 (spin) | 500 | Cl4Cu3 | 20.210 | 18 | −59.60930 |  | 0.0197 |
| VASP | r2scan+rvv10 | 500 | Cl4Cu3 | 20.210 | 18 | −59.59861 |  | 0.0186 |
| VASP | r2scan+rvv10 (spin) | 500 | Cl4Cu3 | 20.210 | 18 | −59.60930 |  | 0.0210 |
| VASP | r2scan+rvv10 (spin) | 500 | Cl4Cu3 | 20.210 | 21 | −59.60930 |  | 0.0203 |
| VASP | r2scan+rvv10 (spin) | 600 | Cl4Cu3 | 20.210 | 48 | −59.61347 | 0.206 | 0.0221 |
| VASP | r2scan+rvv10 (spin) | 500 | Li1Cl1 | 16.998 | 10 | −14.03082 |  | 0.0000 |
| VASP | r2scan+rvv10 | 600 | Li1Cl1 | 16.451 | 10 | −14.03993 | −0.006 | 0.0000 |
| VASP | r2scan+rvv10 | 600 | Li1Cl1 | 16.451 | 35 | −14.04104 | 0.012 | 0.0000 |
| VASP | r2scan+rvv10 (spin) | 500 | Na1Cl1 | 21.943 | 10 | −13.30872 |  | 0.0000 |
| VASP | r2scan+rvv10 | 600 | Na1Cl1 | 21.407 | 8 | −13.31157 | 0.001 | 0.0000 |
| VASP | r2scan+rvv10 | 600 | Na1Cl1 | 21.407 | 22 | −13.31333 | 0.087 | 0.0000 |
| VASP | r2scan+rvv10 (spin) | 500 | Cu5Te4 | 21.335 | 12 | −154.38830 |  | 0.1056 |
| VASP | r2scan+rvv10 | 600 | Cu5Te4 | 20.806 | 16 | −154.39875 | 0.034 | 0.0105 |
| VASP | r2scan+rvv10 (spin) | 500 | Cu5Te4 | 20.806 | 30 | −154.41748 |  | 0.0715 |
| VASP | r2scan+rvv10 | 500 | Cu5Te4 | 20.806 | 30 | −154.41748 |  | 0.0716 |
| VASP | r2scan+rvv10 | 600 | Cu5Te4 | 20.806 | 54 | −154.37438 | 0.063 | 0.0784 |
| VASP | r2scan+rvv10 (spin) | 500 | Cu4Te8Cl4 | 28.560 | 6 | −272.89947 |  | 0.1284 |
| VASP | r2scan+rvv10 | 600 | Cu4Te8Cl4 | 27.335 | 6 | −272.97603 | −0.026 | 0.0181 |
| VASP | r2scan+rvv10 | 600 | Cu4Te8Cl4 | 27.335 | 26 | −272.97171 | −0.023 | 0.0174 |
| VASP | r2scan+rvv10 | 600 | Cu4Te8Cl4 | 27.335 | 18 | −272.97250 | −0.023 | 0.0173 |
| VASP | r2scan+rvv10 (spin) | 600 | Na2Cu4Te1Cl8Li1 | 20.948 | 74 | −142.04825 | 0.013 | 0.0165 |
